# A shear to the peak of the stress for S134: LiPa2Cr6CuO24

Its self-consistent runs, the preliminary ones and those for corrections included. Energies and band edges depend on the cutoff and k-points, and different programs and functionals share no zero. A gap that is reported also takes in k-points off these meshes
| Program | Functional | Cutoff (eV) | Cell | Å³/atom | k-points | Energy (eV) | Band edges on its mesh (eV) | Pressure (GPa) | Largest force (eV/Å) |
| --- | --- | --- | --- | --- | --- | --- | --- | --- | --- |
| Our DFT code | r2scan+rvv10 | 500 | Li1Cu1Cr6Pa2O24 | 13.194 | 23 | −68084.57352 | 6.1719 6.8744 | 0.001 | 0.0071 |
| Our DFT code | r2scan+rvv10 | 500 | Li1Cu1Cr6Pa2O24 | 13.194 | 52 | −68084.57356 | 6.1796 6.8694 | 0.001 | 0.0071 |
| Our DFT code | r2scan+rvv10 | 500 | Li1Cu1Cr6Pa2O24 | 13.194 | 50 | −68084.57362 | 6.1710 6.8694 | 0.001 | 0.0071 |
| Our DFT code | r2scan+rvv10 | 500 | Li1Cu1Cr6Pa2O24 | 13.194 | 38 | −68084.56609 | 6.1784 6.8750 | −0.009 | 0.0024 |
| Our DFT code | r2scan+rvv10 | 500 | Li1Cu1Cr6Pa2O24 | 13.326 | 38 | −68084.55541 | 6.0413 6.7543 | −0.525 | 0.0020 |
| Our DFT code | r2scan+rvv10 | 500 | Li1Cu1Cr6Pa2O24 | 13.326 | 38 | −68084.55326 | 6.0463 6.7490 | −0.504 | 0.0021 |
| Our DFT code | r2scan+rvv10 | 500 | Li1Cu1Cr6Pa2O24 | 13.326 | 38 | −68084.55402 | 6.0469 6.7498 | −0.463 | 0.0013 |
| Our DFT code | r2scan+rvv10 | 500 | Li1Cu1Cr6Pa2O24 | 13.194 | 38 | −68084.56320 | 6.1818 6.8761 | −0.052 | 0.0013 |
| Our DFT code | r2scan+rvv10 | 500 | Li1Cu1Cr6Pa2O24 | 13.194 | 38 | −68084.56636 | 6.1794 6.8750 | 0.061 | 0.0021 |
| Our DFT code | r2scan+rvv10 | 500 | Li1Cu1Cr6Pa2O24 | 13.200 | 38 | −68084.56762 | 6.1721 6.8692 | −0.001 | 0.0022 |
| Our DFT code | r2scan+rvv10 | 500 | Li1Cu1Cr6Pa2O24 | 13.220 | 38 | −68084.49707 | 6.1264 6.8653 | −0.014 | 0.0023 |
| Our DFT code | r2scan+rvv10 | 500 | Li1Cu1Cr6Pa2O24 | 13.224 | 38 | −68084.49809 | 6.1218 6.8624 | −0.009 | 0.0021 |
| Our DFT code | r2scan+rvv10 | 500 | Li1Cu1Cr6Pa2O24 | 13.222 | 38 | −68084.49813 | 6.1238 6.8644 | −0.002 | 0.0025 |
| Our DFT code | r2scan+rvv10 | 500 | Li1Cu1Cr6Pa2O24 | 13.207 | 38 | −68084.55138 | 6.1593 6.8667 | 0.000 | 0.0024 |
| Our DFT code | r2scan+rvv10 | 500 | Li1Cu1Cr6Pa2O24 | 13.209 | 38 | −68084.55141 | 6.1575 6.8652 | 0.001 | 0.0019 |
| Our DFT code | r2scan+rvv10 | 500 | Li1Cu1Cr6Pa2O24 | 13.217 | 38 | −68084.52747 | 6.1407 6.8624 | −0.004 | 0.0019 |
| Our DFT code | r2scan+rvv10 | 500 | Li1Cu1Cr6Pa2O24 | 13.217 | 38 | −68084.52755 | 6.1402 6.8623 | −0.000 | 0.0010 |
| Our DFT code | r2scan+rvv10 | 500 | Li1Cu1Cr6Pa2O24 | 13.226 | 38 | −68084.49804 | 6.1186 6.8604 | −0.022 | 0.0022 |
| Our DFT code | r2scan+rvv10 | 500 | Li1Cu1Cr6Pa2O24 | 13.221 | 38 | −68084.49813 | 6.1232 6.8650 | 0.000 | 0.0014 |
| Our DFT code | r2scan+rvv10 | 500 | Li1Cu1Cr6Pa2O24 | 13.225 | 38 | −68084.46400 | 6.1004 6.8663 | −0.022 | 0.0017 |
| Our DFT code | r2scan+rvv10 | 500 | Li1Cu1Cr6Pa2O24 | 13.218 | 38 | −68084.46415 | 6.1077 6.8723 | 0.005 | 0.0015 |
| Our DFT code | r2scan+rvv10 | 500 | Li1Cu1Cr6Pa2O24 | 13.216 | 38 | −68084.42594 | 6.0840 6.8757 | 0.003 | 0.0008 |
| Our DFT code | r2scan+rvv10 | 500 | Li1Cu1Cr6Pa2O24 | 13.217 | 38 | −68084.42643 | 6.0816 6.8734 | 0.007 | 0.0014 |
| Our DFT code | r2scan+rvv10 | 500 | Li1Cu1Cr6Pa2O24 | 13.219 | 38 | −68084.42649 | 6.0787 6.8707 | −0.000 | 0.0019 |
| Our DFT code | r2scan+rvv10 | 500 | Li1Cu1Cr6Pa2O24 | 13.220 | 38 | −68084.38791 | 6.0287 6.8573 | 0.045 | 0.0016 |
| Our DFT code | r2scan+rvv10 | 500 | Li1Cu1Cr6Pa2O24 | 13.243 | 38 | −68084.39199 | 5.9657 6.8179 | 0.178 | 0.0013 |
| Our DFT code | r2scan+rvv10 | 500 | Li1Cu1Cr6Pa2O24 | 13.383 | 38 | −68084.44246 | 5.8118 6.6558 | 0.103 | 0.0018 |
| Our DFT code | r2scan+rvv10 | 500 | Li1Cu1Cr6Pa2O24 | 13.499 | 38 | −68084.47637 | 5.7028 6.5355 | −0.091 | 0.0023 |
| Our DFT code | r2scan+rvv10 | 500 | Li1Cu1Cr6Pa2O24 | 13.468 | 38 | −68084.48585 | 5.7339 6.5727 | −0.083 | 0.0016 |
| Our DFT code | r2scan+rvv10 | 500 | Li1Cu1Cr6Pa2O24 | 13.420 | 38 | −68084.49072 | 5.7788 6.6142 | −0.019 | 0.0013 |
| Our DFT code | r2scan+rvv10 | 500 | Li1Cu1Cr6Pa2O24 | 13.420 | 38 | −68084.49089 | 5.7793 6.6145 | −0.002 | 0.0019 |
| Our DFT code | r2scan+rvv10 | 500 | Li1Cu1Cr6Pa2O24 | 13.419 | 38 | −68084.49089 | 5.7802 6.6154 | 0.002 | 0.0022 |
| Our DFT code | r2scan+rvv10 | 500 | Li1Cu1Cr6Pa2O24 | 13.219 | 38 | −68084.44569 | 6.0951 6.8724 | 0.001 | 0.0016 |
| Our DFT code | r2scan+rvv10 | 500 | Li1Cu1Cr6Pa2O24 | 13.220 | 38 | −68084.40701 | 6.0581 6.8649 | 0.005 | 0.0022 |
| Our DFT code | r2scan+rvv10 | 500 | Li1Cu1Cr6Pa2O24 | 13.224 | 38 | −68084.40729 | 6.0502 6.8599 | 0.005 | 0.0010 |
| Our DFT code | r2scan+rvv10 | 500 | Li1Cu1Cr6Pa2O24 | 13.229 | 38 | −68084.40739 | 6.0425 6.8541 | −0.001 | 0.0010 |
